# Powder patterns and thermal motion: Nb2V6SnO21, polymorph S2585

DFT here is VASP in r²SCAN+rVV10.

The nominal charges in Nb2V6SnO21 are Nb +5, V +5, Sn +2 and O -2.

Conventional cell of polymorph S2585 at 300 K, from DFT's static cell and the learned potential's expansion by zero-point and thermal motion together
| Space group | a (Å) | b | c | α (°) | β | γ |
| --- | --- | --- | --- | --- | --- | --- |
| P-1 | 8.251 | 10.117 | 10.411 | 81.7 | 71.5 | 66.9 |

Its highest X-ray peaks from 2θ = 3.1° to 70°, simulated for a wavelength of 1.5406 Å and lines 0.12° wide, each given by the reflection that adds the most at its top, and how far the learned potential's own cell would shift that
| h k l | d (Å) | 2θ (°) | Peak's height (highest = 100) | Shift in 2θ (°) |
| --- | --- | --- | --- | --- |
| 2 1 2 | 3.687 | 24.12 | 100 | −0.30 |
| 0 2 −2 | 3.348 | 26.61 | 49 | 0.00 |
| 1 3 0 | 3.331 | 26.74 | 42 | −0.02 |
| −1 1 2 | 3.204 | 27.82 | 95 | 0.05 |
| 2 −1 1 | 3.102 | 28.75 | 46 | −0.12 |
| 2 3 0 | 2.961 | 30.16 | 43 | −0.11 |

Mean square displacements in S2585 at 300 K, in the learned potential (Å²)
| O | V | Nb | Sn |
| --- | --- | --- | --- |
| 0.0107 | 0.0060 | 0.0050 | 0.0056 |

Limits and warnings
Texture, absorption, anomalous scattering and diffuse scattering are left out.
The neutron pattern is the nuclei's alone, with no magnetic lines.
No separate long-range electric term is added to the phonons, so the splitting of longitudinal from transverse optical modes is missing at Γ and rough near it.
